# A search for the voltage window for F1-1: Si3SnGeO9

Its self-consistent runs, the preliminary ones and those for corrections included. Energies and band edges depend on the cutoff and k-points, and different programs and functionals share no zero
| Program | Functional | Cutoff (eV) | Cell | Å³/atom | k-points | Energy (eV) | Pressure (GPa) | Largest force (eV/Å) |
| --- | --- | --- | --- | --- | --- | --- | --- | --- |
| VASP | r2scan+rvv10 (spin) | 500 | Ge2O4 | 9.317 | 24 | −61.27382 |  | 0.2154 |
| VASP | r2scan+rvv10 | 600 | Ge2O4 | 9.285 | 16 | −61.29690 | −0.192 | 0.0018 |
| VASP | r2scan+rvv10 | 600 | Ge2O4 | 9.285 | 72 | −61.30058 | 0.066 | 0.0069 |
| VASP | r2scan+rvv10 (spin) | 500 | Si3O6 | 12.652 | 13 | −88.07432 |  | 0.0494 |
| VASP | r2scan+rvv10 | 600 | Si3O6 | 12.206 | 7 | −88.09408 | −0.076 | 0.0245 |
| VASP | r2scan+rvv10 | 600 | Si3O6 | 12.206 | 27 | −88.09413 | −0.072 | 0.0242 |
| VASP | r2scan+rvv10 (spin) | 500 | Sn2O4 | 12.091 | 15 | −83.33456 |  | 0.0493 |
| VASP | r2scan+rvv10 | 600 | Sn2O4 | 12.022 | 12 | −83.33614 | −0.017 | 0.0026 |
| VASP | r2scan+rvv10 | 600 | Sn2O4 | 12.022 | 42 | −83.34061 | 0.068 | 0.0047 |
| VASP | r2scan+rvv10 (spin) | 500 | Li4Si2O6 | 9.710 | 14 | −101.38569 |  | 0.0599 |
| VASP | r2scan+rvv10 | 600 | Li4Si2O6 | 9.658 | 12 | −101.41079 | −0.004 | 0.0099 |
| VASP | r2scan+rvv10 | 600 | Li4Si2O6 | 9.658 | 42 | −101.41101 | −0.007 | 0.0099 |
| VASP | r2scan+rvv10 (spin) | 500 | Sn12O24 | 12.013 | 6 | −499.65001 |  | 0.0406 |
| VASP | r2scan+rvv10 | 600 | Sn12O24 | 11.934 | 6 | −499.66321 | 0.078 | 0.0116 |
| VASP | r2scan+rvv10 | 600 | Sn12O24 | 11.934 | 18 | −499.67825 | 0.047 | 0.0098 |
| VASP | r2scan+rvv10 (spin) | 500 | Li4Si4O10 | 11.253 | 8 | −160.07891 |  | 0.1034 |
| VASP | r2scan+rvv10 | 600 | Li4Si4O10 | 11.161 | 8 | −160.11048 | −0.027 | 0.0118 |
| VASP | r2scan+rvv10 | 600 | Li4Si4O10 | 11.161 | 27 | −160.11192 | −0.019 | 0.0107 |
| VASP | r2scan+rvv10 (spin) | 500 | Li8Si12O28 | 12.027 | 6 | −437.36615 |  | 0.1235 |
| VASP | r2scan+rvv10 | 600 | Li8Si12O28 | 11.814 | 5 | −437.50330 | 0.040 | 0.0248 |
| VASP | r2scan+rvv10 | 600 | Li8Si12O28 | 11.814 | 15 | −437.50396 | −0.035 | 0.0246 |
